# Powder patterns and thermal motion: Al3Co2Cu9B2P2Cl36, polymorph S186

DFT here is VASP in r²SCAN+rVV10.

The nominal charges in Al3Co2Cu9B2P2Cl36 are Al +3, Co +3, Cu +1, B +3, P +3 and Cl -1.

Conventional cell of polymorph S186 at 300 K, from DFT's static cell and the learned potential's expansion by zero-point and thermal motion together
| Space group | a (Å) | b | c | α (°) | β | γ |
| --- | --- | --- | --- | --- | --- | --- |
| P1 | 11.491 | 11.634 | 11.869 | 65.7 | 69.4 | 66.3 |

Its highest X-ray peaks from 2θ = 3.1° to 70°, simulated for a wavelength of 1.5406 Å and lines 0.12° wide, each given by the reflection that adds the most at its top
| h k l | d (Å) | 2θ (°) | Peak's height (highest = 100) |
| --- | --- | --- | --- |
| 1 0 0 | 10.257 | 8.61 | 34 |
| 0 1 2 | 5.428 | 16.32 | 60 |
| 3 1 −1 | 3.083 | 28.94 | 72 |
| −1 3 1 | 3.011 | 29.65 | 55 |
| 1 −1 3 | 2.997 | 29.79 | 100 |
| 4 2 6 | 1.831 | 49.77 | 28 |

Mean square displacements in S186 at 300 K, in the learned potential (Å²)
| B | Al | P | Cl | Co | Cu |
| --- | --- | --- | --- | --- | --- |
| 0.0271 | 0.0247 | 0.0343 | 0.0380 | 0.0307 | 0.0447 |

Limits and warnings
Texture, absorption, anomalous scattering and diffuse scattering are left out.
The peaks' angles have no error bar, since the learned potential's relaxed structure is too far from DFT's for their lines to be compared.
The neutron pattern is the nuclei's alone, with no magnetic lines.
Neutrons are strongly absorbed by natural B, and that absorption is left out.
For these phonons DFT's structure of S186 was relaxed afresh in the learned potential, which changed it by 3.9% in volume and up to 0.58 Å in an atom's place. Only the thermal motion and expansion come from the result, which can differ from the search's structure too.
With the force constants interpolated between the supercell's own wave vectors, S186 has imaginary modes down to 0.08i THz, which are left out of any sum that meets them. At q = (−1/13, 1/13, 1/13) in the conventional cell's reciprocal axes, interpolation gives 0.08i THz, and a supercell that holds that wave vector gives 0.18 THz. So that mode is an artefact of the interpolation.
In S186 53% of the rms force at 600 K isn't harmonic, so its values at that temperature and above are rough.
For Cu in S186 57% of the rms force isn't harmonic at 300 K, so that element's motion is rough from there.
No separate long-range electric term is added to the phonons, so the splitting of longitudinal from transverse optical modes is missing at Γ and rough near it.
Fluorescence from Co would raise the background at this wavelength (copper Kα₁).


The expansion behind the warm cell proved to hang on the size of the strains used to find it, so that cell and its lines' angles
  are rough.